# Excerpts of the DFT runs: Sr2SnB12O21

Calculated with VASP (r²SCAN+rVV10).

The nominal charges in Sr2SnB12O21 are Sr +2, Sn +2, B +3 and O -2.

VASP, the last line of OSZICAR for every state that had DFT:
polymorph F1, state F1-1, 36 atoms: 1 F= -.36957021E+03 E0= -.36957021E+03  d E =-.539729E-28
    E0 / atoms = -369.57021 / 36 = -10.26584 eV
polymorph F1, state F1-SQS, 36 atoms: 1 F= -.36957028E+03 E0= -.36957028E+03  d E =-.174347E-32
    E0 / atoms = -369.57028 / 36 = -10.26584 eV
polymorph S5, state S5, 36 atoms: 1 F= -.36857735E+03 E0= -.36857735E+03  d E =-.655655E-18
    E0 / atoms = -368.57735 / 36 = -10.23826 eV
polymorph S132, state S132, 36 atoms: 1 F= -.36816630E+03 E0= -.36816630E+03  d E =-.170963E-16
    E0 / atoms = -368.16630 / 36 = -10.22684 eV
The same for the competing phases that are in no reaction up to 1200 K:
B14O25Sr4, 86 atoms: 1 F= -.89467981E+03 E0= -.89467981E+03  d E =-.978302E-35
    E0 / atoms = -894.67981 / 86 = -10.40325 eV

VASP's OSZICAR for state F1-1:
       N       E                     dE             d eps       ncg     rms          rms(c)
DAV:   1    -0.369681108192E+03   -0.36968E+03   -0.90088E+00 13136   0.174E+01    0.175E+01
DAV:   2    -0.369575760228E+03    0.10535E+00   -0.43320E-01 13192   0.473E+00    0.104E+01
DAV:   3    -0.369580634831E+03   -0.48746E-02   -0.33453E-01 13344   0.538E+00    0.171E+00
DAV:   4    -0.369569617876E+03    0.11017E-01   -0.71240E-02 13688   0.202E+00    0.108E+00
DAV:   5    -0.369570431170E+03   -0.81329E-03   -0.69351E-03 13192   0.535E-01    0.471E-01
DAV:   6    -0.369570238892E+03    0.19228E-03   -0.85108E-04 13904   0.340E-01    0.122E-01
DAV:   7    -0.369570209794E+03    0.29098E-04   -0.14283E-04 11389   0.210E-01    0.740E-02
DAV:   8    -0.369570205144E+03    0.46497E-05   -0.45312E-05  8544   0.508E-02
   1 F= -.36957021E+03 E0= -.36957021E+03  d E =-.539729E-28

VASP's OUTCAR for state F1-1, positions and forces, with the atoms in the order B B B B B B B B B B B B O O O O O O O O O O O O O O O O O O O O O Sr Sr Sn:
 POSITION                                       TOTAL-FORCE (eV/Angst)
 -----------------------------------------------------------------------------------
      6.14389      4.41990      2.60592        -0.002298     -0.002636      0.005399
      5.05833      7.35744      5.61375        -0.000602     -0.005027      0.001945
      6.50065      0.73550      3.49663         0.000376     -0.000020     -0.004659
      1.70874      3.90699      0.64671         0.005638     -0.001059      0.001078
      5.94482      7.59819      7.94495        -0.004914      0.003575      0.004705
      2.02798      2.68638      2.94515        -0.003030     -0.000296      0.004918
      3.55143      2.23770      0.84345         0.006649     -0.000486     -0.001974
      7.62406      7.06825      5.97453         0.001398      0.001695     -0.001155
      2.94656      2.93526      5.26707        -0.000712      0.003742      0.000134
      5.25202      4.19156      0.26835        -0.005051     -0.004408      0.000679
      3.39086      5.42935      6.19090         0.002049     -0.001395     -0.005568
      4.62082      2.40080      3.30845         0.003459      0.002834      0.001761
      5.33831      3.61275      3.52113         0.000385     -0.001496     -0.004290
      1.13768      3.52407      2.01093         0.002493     -0.000207      0.001501
      5.33401      4.87379      1.50050         0.005333     -0.000308     -0.007098
      3.26863      5.82391      7.68084        -0.000399     -0.001453      0.003564
      6.71647      5.48621      3.37851        -0.003674      0.003016     -0.002753
      4.60419      6.00220      5.64185        -0.003716      0.004998      0.003519
      2.21914      5.93850      5.51635        -0.001148     -0.000921      0.004971
      2.44640      5.10217      0.85549         0.000435     -0.007781     -0.007363
      7.08715      6.69110      7.34030         0.007513     -0.001562     -0.000025
      5.09347      1.90425      6.82518        -0.000011     -0.004502     -0.002639
      6.35653      1.12581      5.01701         0.000943     -0.001574      0.005056
      3.73724      0.81227      0.67864        -0.014139      0.001344     -0.001280
      2.18358      3.43385      4.15646         0.001523     -0.000186     -0.003981
      5.31006      1.24637      2.85892         0.002971      0.002572      0.002222
      8.23410      2.13985      6.18448         0.004054     -0.003612     -0.004466
      1.59727      1.34181      3.03626        -0.001637      0.002827      0.001886
      4.04781      2.02641      4.68556        -0.000819     -0.001427     -0.000131
      3.43980      2.62614      2.33042         0.000267      0.000008      0.000177
      3.49943      3.98882      6.08020        -0.002539     -0.003591     -0.000902
      4.79984      2.81325      0.28727        -0.004560      0.009168      0.005557
      2.41663      2.77018      0.16328        -0.002194      0.000946      0.007058
      3.34880      5.64852      3.10753         0.000622      0.001211     -0.002163
      6.27565      4.14195      5.77166         0.003684      0.000300      0.000900
      6.24463      1.02501      0.32793         0.001649      0.005712     -0.006584
 -----------------------------------------------------------------------------------
    total drift:                               -0.003879      0.000513     -0.002560
